# A search for the first reaction for S38: Ag4B2OF8

Its self-consistent runs, the preliminary ones and those for corrections included. Energies and band edges depend on the cutoff and k-points, and different programs and functionals share no zero
| Program | Functional | Cutoff (eV) | Cell | Å³/atom | k-points | Energy (eV) | Pressure (GPa) | Largest force (eV/Å) |
| --- | --- | --- | --- | --- | --- | --- | --- | --- |
| VASP | r2scan+rvv10 (spin) | 500 | Ag2F1 | 14.834 | 24 | −42.90805 |  | 0.1391 |
| VASP | r2scan+rvv10 | 600 | Ag2F1 | 14.563 | 28 | −42.88066 | 0.032 | 0.0129 |
| VASP | r2scan+rvv10 (spin) | 500 | Ag2F1 | 14.563 | 69 | −42.87838 |  | 0.0071 |
| VASP | r2scan+rvv10 | 500 | Ag2F1 | 14.563 | 69 | −42.87837 |  | 0.0102 |
| VASP | r2scan+rvv10 (spin) | 500 | Ag2F1 | 14.563 | 69 | −42.87837 |  | 0.0152 |
| VASP | r2scan+rvv10 (spin) | 500 | Ag4F2 | 14.563 | 92 | −85.75259 |  | 0.0108 |
| VASP | r2scan+rvv10 | 600 | Ag2F1 | 14.563 | 303 | −42.91054 | −0.033 | 0.0083 |
| VASP | r2scan+rvv10 (spin) | 500 | Ag4O4 | 13.552 | 18 | −99.57934 |  | 0.1103 |
| VASP | r2scan+rvv10 | 600 | Ag4O4 | 13.213 | 18 | −99.66034 | 0.028 | 0.0141 |
| VASP | r2scan+rvv10 | 600 | Ag4O4 | 13.213 | 82 | −99.67556 | 0.003 | 0.0161 |
| VASP | r2scan+rvv10 | 600 | Ag4O4 | 13.213 | 56 | −99.67621 | −0.004 | 0.0181 |
| VASP | r2scan+rvv10 (spin) | 500 | Ag4B4F16 | 11.825 | 10 | −209.75626 |  | 0.1112 |
| VASP | r2scan+rvv10 | 600 | Ag4B4F16 | 11.425 | 6 | −209.84286 | −0.030 | 0.0117 |
| VASP | r2scan+rvv10 | 600 | Ag4B4F16 | 11.425 | 24 | −209.84324 | −0.037 | 0.0128 |
| VASP | r2scan+rvv10 (spin) | 500 | Ag6B12O24 | 9.866 | 8 | −419.52337 |  | 0.3338 |
| VASP | r2scan+rvv10 (spin) | 600 | Ag6B12O24 | 9.762 | 8 | −419.65868 | 0.038 | 0.0097 |
| VASP | r2scan+rvv10 (spin) | 600 | Ag6B12O24 | 9.762 | 21 | −419.65899 | 0.009 | 0.0100 |
| VASP | r2scan+rvv10 | 500 | Ag6B12O24 | 9.762 | 8 | −418.48163 |  | 0.2066 |
| VASP | r2scan+rvv10 (spin) | 500 | Ag6B12O24 | 9.762 | 8 | −419.57639 |  | 0.0138 |
| VASP | r2scan+rvv10 (spin) | 500 | Ag6B12O24 | 9.762 | 8 | −419.55641 |  | 0.0181 |
| VASP | r2scan+rvv10 (spin) | 500 | Ag6B12O24 | 9.762 | 10 | −419.63341 |  | 0.0546 |
| VASP | r2scan+rvv10 (spin) | 600 | Ag6B12O24 | 9.762 | 12 | −419.71757 | −0.011 | 0.0532 |
| VASP | r2scan+rvv10 (spin) | 500 | Ag5F4 | 14.809 | 14 | −114.54464 |  | 0.1505 |
| VASP | r2scan+rvv10 | 600 | Ag5F4 | 14.059 | 25 | −114.72611 | 0.001 | 0.0154 |
| VASP | r2scan+rvv10 (spin) | 500 | Ag5F4 | 14.059 | 58 | −114.65051 |  | 0.0233 |
| VASP | r2scan+rvv10 | 500 | Ag5F4 | 14.059 | 58 | −114.65052 |  | 0.0190 |
| VASP | r2scan+rvv10 (spin) | 500 | Ag5F4 | 14.059 | 58 | −114.65051 |  | 0.0199 |
| VASP | r2scan+rvv10 (spin) | 500 | Ag5F4 | 14.059 | 58 | −114.65052 |  | 0.0220 |
| VASP | r2scan+rvv10 (spin) | 500 | Ag5F4 | 14.059 | 58 | −114.65053 |  | 0.0207 |
| VASP | r2scan+rvv10 (spin) | 500 | Ag10F8 | 14.059 | 62 | −229.32188 |  | 0.0285 |
| VASP | r2scan+rvv10 | 500 | Ag5F4 | 14.059 | 69 | −114.66126 |  | 0.0291 |
| VASP | r2scan+rvv10 (spin) | 500 | Ag5F4 | 14.059 | 58 | −114.65051 |  | 0.0213 |
| VASP | r2scan+rvv10 | 600 | Ag5F4 | 14.059 | 111 | −114.73231 | −0.037 | 0.0230 |
| VASP | r2scan+rvv10 (spin) | 500 | Ag12B12O12F24 | 11.989 | 6 | −581.14119 |  | 0.1477 |
| VASP | r2scan+rvv10 | 600 | Ag12B12O12F24 | 11.343 | 5 | −581.64852 | −0.110 | 0.0361 |
| VASP | r2scan+rvv10 | 600 | Ag12B12O12F24 | 11.343 | 13 | −581.65149 | −0.009 | 0.0353 |
| VASP | r2scan+rvv10 (spin) | 500 | Ca10F5 | 28.522 | 6 | −161.09037 |  | 0.1512 |
| VASP | r2scan+rvv10 (spin) | 600 | Ca10F5 | 28.140 | 13 | −161.16103 | 0.008 | 0.0229 |
| VASP | r2scan+rvv10 | 500 | Ca10F5 | 28.140 | 21 | −160.84777 |  | 0.0873 |
| VASP | r2scan+rvv10 (spin) | 500 | Ca10F5 | 28.140 | 21 | −161.13148 |  | 0.0376 |
| VASP | r2scan+rvv10 (spin) | 600 | Ca10F5 | 28.140 | 36 | −161.15323 | −0.011 | 0.0394 |
| VASP | r2scan+rvv10 (spin) | 500 | Ca2F6 | 11.819 | 18 | −65.28829 |  | 0.0969 |
| VASP | r2scan+rvv10 (spin) | 600 | Ca2F6 | 11.754 | 32 | −65.27925 | −0.020 | 0.0066 |
| VASP | r2scan+rvv10 | 500 | Ca2F6 | 11.754 | 48 | −65.31796 |  | 0.0133 |
| VASP | r2scan+rvv10 (spin) | 500 | Ca2F6 | 11.754 | 48 | −65.28390 |  | 0.0110 |
| VASP | r2scan+rvv10 (spin) | 500 | Ca2F6 | 11.754 | 48 | −65.28541 |  | 0.0081 |
| VASP | r2scan+rvv10 (spin) | 500 | Ca2F6 | 11.754 | 48 | −65.31796 |  | 0.0141 |
| VASP | r2scan+rvv10 (spin) | 500 | Ca4F12 | 11.754 | 42 | −130.63603 |  | 0.0121 |
| VASP | r2scan+rvv10 (spin) | 500 | Ca2F6 | 11.754 | 53 | −65.28646 |  | 0.0108 |
| VASP | r2scan+rvv10 (spin) | 500 | Ca4F12 | 11.754 | 28 | −130.64431 |  | 0.0169 |
| VASP | r2scan+rvv10 | 600 | Ca2F6 | 11.754 | 138 | −65.28955 | −0.586 | 0.0094 |
| VASP | r2scan+rvv10 (spin) | 500 | Ca1F2 | 13.533 | 10 | −30.16720 |  | 0.0000 |
| VASP | r2scan+rvv10 | 600 | Ca1F2 | 13.219 | 8 | −30.17696 | 0.033 | 0.0000 |
| VASP | r2scan+rvv10 | 600 | Ca1F2 | 13.219 | 29 | −30.17706 | 0.017 | 0.0000 |
| VASP | r2scan+rvv10 (spin) | 500 | Ca4F8 | 12.305 | 12 | −120.42224 |  | 0.0464 |
| VASP | r2scan+rvv10 | 600 | Ca4F8 | 12.062 | 10 | −120.42164 | −0.067 | 0.0078 |
| VASP | r2scan+rvv10 | 600 | Ca4F8 | 12.062 | 36 | −120.42181 | −0.007 | 0.0057 |
| VASP | r2scan+rvv10 (spin) | 500 | Ca2F4 | 15.940 | 12 | −59.77253 |  | 0.0643 |
| VASP | r2scan+rvv10 | 600 | Ca2F4 | 15.615 | 9 | −59.76114 | 0.025 | 0.0021 |
| VASP | r2scan+rvv10 | 600 | Ca2F4 | 15.615 | 33 | −59.76117 | 0.016 | 0.0021 |
| VASP | r2scan+rvv10 (spin) | 500 | Ca4Ag4F12 | 15.073 | 10 | −214.66936 |  | 0.0480 |
| VASP | r2scan+rvv10 | 600 | Ca4Ag4F12 | 14.776 | 8 | −214.73286 | 0.021 | 0.0053 |
| VASP | r2scan+rvv10 | 600 | Ca4Ag4F12 | 14.776 | 20 | −214.73400 | −0.004 | 0.0017 |
| VASP | r2scan+rvv10 (spin) | 500 | B10Ca2F6O14 | 10.387 | 7 | −288.85908 |  | 0.1376 |
| VASP | r2scan+rvv10 | 600 | B10Ca2F6O14 | 10.004 | 5 | −288.91860 | −0.097 | 0.0396 |
| VASP | r2scan+rvv10 | 600 | B10Ca2F6O14 | 10.004 | 18 | −288.91882 | −0.141 | 0.0394 |
| VASP | r2scan+rvv10 (spin) | 500 | Ca2Ag2F8 | 13.736 | 8 | −117.28094 |  | 0.0658 |
| VASP | r2scan+rvv10 (spin) | 600 | Ca2Ag2F8 | 13.442 | 8 | −117.32511 | 0.039 | 0.0044 |
| VASP | r2scan+rvv10 | 500 | Ca2Ag2F8 | 13.442 | 8 | −116.67434 |  | 0.1051 |
| VASP | r2scan+rvv10 (spin) | 500 | Ca2Ag2F8 | 13.442 | 8 | −117.31215 |  | 0.0116 |
| VASP | r2scan+rvv10 (spin) | 500 | Ca2Ag2F8 | 13.442 | 8 | −117.31042 |  | 0.0114 |
| VASP | r2scan+rvv10 (spin) | 500 | Ca4Ag4F16 | 13.442 | 6 | −234.62758 |  | 0.0093 |
| VASP | r2scan+rvv10 (spin) | 600 | Ca2Ag2F8 | 13.442 | 20 | −117.32444 | −0.007 | 0.0068 |
